# Phonons of MgF2 in DFT: Cs3MgZnNiF9

Calculated with VASP (r²SCAN+rVV10) and phonopy.

## The displacements

| Run | Atom | Displacement (Å) | Energy above the undisplaced cell (meV) | Restoring force over displacement (eV/Å²) | Electronic steps |
| --- | --- | --- | --- | --- | --- |
| 1 | F 1 | 0.0167 0.0000 0.0110 | 1.16 | 8.391 | 8 |
| 2 | Mg 65 | 0.0167 0.0000 0.0110 | 2.05 | 12.952 | 8 |
| 3 | F 1 | −0.0167 0.0000 −0.0110 | 1.17 | 8.584 | 8 |
| 4 | Mg 65 | −0.0167 0.0000 −0.0110 | 2.05 | 12.950 | 8 |

## The run that the report quotes

```
DAV:   2    -0.681897155809E+03    0.58712E-01   -0.20858E-01  1096   0.224E+00    0.109E+00
DAV:   3    -0.681878157760E+03    0.18998E-01   -0.68856E-02  1040   0.717E-01    0.549E-01
DAV:   4    -0.681890900882E+03   -0.12743E-01   -0.12066E-01  1016   0.165E+00    0.909E-01
DAV:   5    -0.681875253456E+03    0.15647E-01   -0.65697E-02  1024   0.113E+00    0.382E-02
DAV:   6    -0.681875318381E+03   -0.64925E-04   -0.96615E-04   976   0.118E-01    0.377E-02
DAV:   7    -0.681875310751E+03    0.76304E-05   -0.37060E-05   976   0.337E-02    0.113E-02
DAV:   8    -0.681875310913E+03   -0.16217E-06   -0.32392E-06   576   0.105E-02
   1 F= -.68187531E+03 E0= -.68187531E+03  d E =-.388441E-34
```

```
  FREE ENERGIE OF THE ION-ELECTRON SYSTEM (eV)
  ---------------------------------------------------
  free  energy   TOTEN  =      -681.87531091 eV

  energy  without entropy=     -681.87531091  energy(sigma->0) =     -681.87531091
 POSITION                                       TOTAL-FORCE (eV/Angst)
 -----------------------------------------------------------------------------------
     -5.98601      3.20373      6.05798         0.017968      0.002656      0.014010
     -5.98601      3.20373      9.08697         0.037809      0.022905      0.047535
      3.20373      3.20373      6.05798        -0.000134     -0.000983     -0.005425
      3.20373      3.20373      9.08697         0.001150      0.000330     -0.001930
     -1.39114      3.20373      6.05798        -0.002188     -0.001183      0.001256
     -1.39114      3.20373      9.08697        -0.004745     -0.001431     -0.002543
     -1.39114      3.20373     12.11596        -0.008061     -0.000174     -0.003213
     -1.39114      3.20373      3.02899        -0.004241     -0.000742      0.004401
      3.20373      7.79859     12.11596         0.000838      0.000749     -0.000838
     -5.98601      7.79859      9.08697         0.000605     -0.001827     -0.000460
     -5.98601      7.79859     12.11596         0.002799      0.000545      0.002444
      3.20373      7.79859      9.08697         0.002237      0.004399     -0.001262
     -1.39114      7.79859      6.05798        -0.003087     -0.003087     -0.000528
     -1.39114      7.79859      9.08697        -0.001994     -0.001995      0.001044
     -1.39114      7.79859     12.11596        -0.001748      0.000353      0.000126
     -1.39114      7.79859     15.14494        -0.002501     -0.000403     -0.000740
     -5.50116      0.90629      7.57247         0.043979     -0.030653      0.012015
      3.68858      0.90629      4.54348        -0.000910      0.004761     -0.008188
      3.68858      0.90629      7.57247         0.000695     -0.000624     -0.002093
     -5.50116      0.90629      4.54348         0.006549     -0.002778      0.000669
     -0.90629      0.90629      7.57247        -0.001524      0.000219     -0.000943
     -0.90629      0.90629     10.60146        -0.005037     -0.001312     -0.004912
     -0.90629      0.90629      1.51449        -0.006296     -0.004285      0.003930
     -0.90629      0.90629      4.54348         0.000768     -0.000613      0.001903
     -5.50116      5.50116      7.57247         0.003065     -0.006375      0.004002
     -5.50116      5.50116     10.60146         0.001003     -0.005482     -0.003133
      3.68858      5.50116      7.57247         0.000711     -0.000075     -0.000956
      3.68858      5.50116     10.60146         0.001709      0.000380      0.000071
     -0.90629      5.50116      7.57247        -0.000380     -0.001297     -0.000312
     -0.90629      5.50116     10.60146        -0.001819      0.001433     -0.001631
     -0.90629      5.50116     13.63045        -0.004134      0.004650      0.000517
     -0.90629      5.50116      4.54348         0.000486     -0.000883      0.001291
     -7.79859      1.39114      6.05798         0.036052      0.020378      0.041908
      1.39114      1.39114      3.02899         0.019619      0.004240      0.013372
      1.39114      1.39114      6.05798         0.002403      0.001484     -0.001921
      1.39114      1.39114      9.08697         0.001065      0.000157     -0.005379
     -3.20373      1.39114      6.05798        -0.003021      0.000420      0.004440
     -3.20373      1.39114      9.08697        -0.006915      0.001021     -0.003203
      5.98601      1.39114      6.05798        -0.003494     -0.000278     -0.002570
     -3.20373      1.39114      3.02899        -0.000956     -0.000033      0.001239
      1.39114      5.98601     12.11596         0.003443      0.005564     -0.001273
     -7.79859      5.98601      9.08697         0.004023      0.001727      0.002482
      1.39114      5.98601      6.05798         0.001813     -0.000660     -0.000476
      1.39114      5.98601      9.08697         0.002020      0.001884     -0.000834
     -3.20373      5.98601      6.05798        -0.000761     -0.000793      0.001058
     -3.20373      5.98601      9.08697        -0.001865     -0.001937     -0.000497
     -3.20373      5.98601     12.11596        -0.001292      0.000750     -0.000777
      5.98601      5.98601      9.08697        -0.000482      0.001531      0.000137
      0.90629      3.68858     13.63045         0.040632     -0.026682      0.012385
      0.90629      3.68858      4.54348         0.005333     -0.001560      0.000711
      0.90629      3.68858      7.57247        -0.000542      0.000568     -0.002081
      0.90629      3.68858     10.60146        -0.002187      0.005861     -0.008092
     -3.68858      3.68858      7.57247        -0.007595     -0.003215      0.004031
     -3.68858      3.68858     10.60146        -0.006233     -0.000174     -0.004961
      5.50116      3.68858      7.57247        -0.002704      0.001370     -0.000956
      5.50116      3.68858     10.60146        -0.000378      0.000552      0.001898
      0.90629      8.28344     13.63045        -0.000495      0.001052     -0.000939
      0.90629      8.28344     16.65944        -0.000237     -0.004341     -0.003121
      0.90629      8.28344      7.57247         0.001795     -0.005226      0.003956
      0.90629      8.28344     10.60146         0.000493      0.001441      0.000091
      5.50116      8.28344     13.63045        -0.001579     -0.000167     -0.000322
     -3.68858      8.28344     10.60146        -0.000726      0.000238      0.001304
     -3.68858      8.28344     13.63045        -0.005305      0.005782      0.000526
      5.50116      8.28344     10.60146        -0.003043      0.002592     -0.001609
     -6.87560      2.29743      7.58348        -0.197566      0.022216     -0.170953
      2.29743      2.29743      4.54348        -0.018292     -0.005477      0.028289
      2.29743      2.29743      7.57247        -0.001968     -0.000921      0.005696
      2.29743      2.29743     10.60146        -0.017911     -0.005458      0.028155
     -2.29743      2.29743      7.57247         0.010534     -0.000414     -0.000905
     -2.29743      2.29743     10.60146         0.011245     -0.000349      0.007576
      6.89230      2.29743      7.57247         0.010434     -0.000375     -0.000827
     -2.29743      2.29743      4.54348         0.002305      0.001239     -0.005972
      2.29743      6.89230     13.63045        -0.005429     -0.000417     -0.000867
     -6.89230      6.89230     10.60146        -0.005254      0.004903     -0.000407
      2.29743      6.89230      7.57247        -0.005418     -0.000384     -0.000863
      2.29743      6.89230     10.60146        -0.003670     -0.004032      0.002009
     -2.29743      6.89230      7.57247         0.003133      0.003172     -0.000717
     -2.29743      6.89230     10.60146         0.003235     -0.000031      0.000177
     -2.29743      6.89230     13.63045         0.004892     -0.004048      0.000294
      6.89230      6.89230     10.60146         0.003235     -0.000062      0.000159
     -4.59487      0.00000      6.05798         0.001717     -0.007356     -0.015230
      4.59487      0.00000      3.02899         0.011498     -0.017235      0.010168
      4.59487      0.00000      6.05798         0.003099     -0.001749      0.005213
     -4.59487      0.00000      3.02899        -0.000355      0.001727      0.000505
      0.00000      0.00000      6.05798        -0.000164     -0.001574      0.000194
     -0.00000      0.00000      9.08697         0.002948      0.001519      0.005431
      0.00000      0.00000      0.00000         0.015002      0.020484      0.004815
      0.00000      0.00000      3.02899        -0.001666      0.003860     -0.009843
     -4.59487      4.59487      6.05798        -0.001864      0.003775     -0.009939
     -4.59487      4.59487      9.08697         0.015032      0.020719      0.004903
      4.59487      4.59487      6.05798         0.002921      0.001534      0.005470
      4.59487      4.59487      9.08697        -0.000185     -0.001592      0.000230
      0.00000      4.59487      6.05798        -0.000330      0.001707      0.000476
      0.00000      4.59487      9.08697         0.003118     -0.001717      0.005166
     -0.00000      4.59487     12.11596         0.011461     -0.016975      0.010204
      0.00000      4.59487      3.02899         0.001804     -0.007412     -0.015239
 -----------------------------------------------------------------------------------
    total drift:                                0.000329      0.001446      0.002044
```

## Frequencies at the wave vectors that the supercell holds, in THz

(0.000, 0.500, 0.500): 3.48 3.48 4.51 4.51 6.05 6.05 6.76 6.76 9.30 9.30 13.07 13.07 14.03 14.03 15.22 15.22 15.25 15.25

(0.500, 0.500, 0.500): 3.56 3.56 5.89 5.89 8.18 8.18 8.73 8.73 9.97 9.97 12.47 12.47 13.43 13.43 13.73 13.73 15.73 15.73

(−0.250, 0.250, 0.250): 3.88 4.48 4.53 6.42 6.99 7.25 7.64 9.20 9.40 10.58 10.83 12.29 12.35 13.88 13.97 15.08 15.46 17.37

(0.000, 0.500, 0.000): 4.17 4.17 4.27 4.27 6.74 6.74 8.25 8.25 9.37 9.37 10.96 10.96 13.08 13.08 14.11 14.11 17.97 17.97

(0.500, 0.000, 0.500): 4.98 4.98 6.14 6.14 7.26 7.26 7.82 7.82 10.35 10.35 12.12 12.12 12.98 12.98 14.92 14.92 15.87 15.87

(0.500, 0.000, 0.000): 6.11 6.11 6.52 6.52 6.93 6.93 7.67 7.67 10.97 10.97 12.21 12.21 13.24 13.24 13.63 13.63 16.20 16.20

Further known sources of error: the phonons' missing dipole–dipole term.
